# Permittivity and Born charges: NaZn2AsSe, polymorph F2-1

The nominal charges in NaZn2AsSe are Na +1, Zn +2, As -3 and Se -2.

Settings, polymorph F2-1 of NaZn2AsSe
Our DFT code, 500 eV, 0 K, no spin or spin–orbit coupling; structure and forces: r²SCAN+rVV10; field response: r²SCAN
error bars cover: the field's k-mesh and the tests of the frequencies, but not the field's cutoff; never the functional's error or temperature
not calculated: relaxation of the cell's shape, conduction, anharmonicity

Permittivity, polymorph F2-1 of NaZn2AsSe
gap in this run: 0.71 eV
ε∞ principal values, at zero frequency and with local fields: 5.799  8.101  8.184
ε∞ mean: 7.36 ± 0.21, unsettled on its k-mesh
static principal values: 12.92  13.60  13.69
static mean: 13.40 ± 0.25, unsettled on its k-mesh

Mean Born charges (e)
element  Z*     assumed for the formula
Na       +1.33  +1
Zn       +1.70  +2
As       -2.29  -3
Se       -2.44  -2

Modes that add most to the mean static permittivity
cm⁻¹   symmetry  adds  kinetic energy; motion
166.8  A′        1.10  Na 79%
63.3   A′        1.01  Zn 82%
148.7  A′        0.46  Se 49%, Zn 41%
all 87 real polar modes: 6.04
highest polar frequencies, which may be of different modes: 279 cm⁻¹ transverse, 288 longitudinal

Wall time and hardware
Our DFT code, r²SCAN, ε∞ and the Born charges: 30 atoms (Cm at rest), 7×7×1 k-points, 500 eV, 80.0 min on 16 CPU threads
